# The study of self-trapping for S6: K2Tl2Ag2Sn9Au3Cl27

Its other runs
| Program | Run | Functional | Cutoff or basis | Atoms | k-mesh | Energy (eV) | Levels round the gap (eV) |
| --- | --- | --- | --- | --- | --- | --- | --- |
| VASP | supercell | pbesol | 300 eV | 90 | one point | −318.22045 | 0.850 0.917 2.953 2.958 |
| VASP | supercell | r2scan+rvv10 | 330 eV | 90 | one point | −1470.97407 | 1.265 1.294 3.725 3.751 |
| VASP | supercell distorted for a carrier | pbesol | 300 eV | 90 | one point | −317.66767 | 0.886 1.839 2.932 2.952 |
| VASP | supercell distorted for a carrier | pbesol | 300 eV | 90 | one point | −317.75672 | 1.013 1.555 2.892 2.977 |
| VASP | supercell distorted for a carrier | pbesol | 300 eV | 90 | one point | −317.56146 | 0.961 2.099 2.905 2.968 |
| VASP | supercell distorted for a carrier | pbesol | 300 eV | 90 | one point | −317.45871 | 0.943 2.034 2.907 2.933 |
| VASP | supercell distorted for a carrier | pbesol | 300 eV | 90 | one point | −318.11495 | 0.907 0.987 2.957 2.999 |
| VASP | supercell distorted for a carrier | pbesol | 300 eV | 90 | one point | −317.77133 | 1.005 1.563 2.881 2.978 |
| VASP | supercell distorted for a carrier | pbesol | 300 eV | 90 | one point | −317.86495 | 0.903 1.040 2.896 2.950 |
| VASP | supercell distorted for a carrier | r2scan+rvv10 | 330 eV | 90 | one point | −1470.26491 | 1.343 2.459 3.683 3.735 |
| VASP | supercell distorted for a carrier | r2scan+rvv10 | 330 eV | 90 | one point | −1470.26973 | 1.341 2.457 3.678 3.733 |
| VASP | supercell | pbesol | 300 eV | 90 | one point | −318.24515 | 0.858 0.925 2.959 2.971 |
| VASP | supercell | pbesol | 300 eV | 90 | one point | −318.22907 | 0.862 0.936 2.961 2.965 |
